# A search for hops corrected by DFT for S2: HfMo3F22

Its self-consistent runs
| Program | Functional | Cutoff (eV) | Cell | Å³/atom | k-points | Energy (eV) | Pressure (GPa) | Largest force (eV/Å) |
| --- | --- | --- | --- | --- | --- | --- | --- | --- |
| VASP | r2scan+rvv10 (charge -1) | 600 | Hf4Mo12F89 | 13.415 | 1 | −1065.81805 | 1.592 | 0.1932 |
| VASP | r2scan+rvv10 (charge -1) | 600 | Hf4Mo12F89 | 13.415 | 1 | −1065.84476 | 1.189 | 0.0280 |
| VASP | r2scan+rvv10 (charge -1) | 600 | Hf4Mo12F89 | 13.415 | 1 | −1065.72062 | 1.441 | 0.5259 |
| VASP | r2scan+rvv10 (charge -1) | 600 | Hf4Mo12F89 | 13.415 | 1 | −1065.75997 | 1.157 | 0.0610 |
| VASP | r2scan+rvv10 (charge -1) | 600 | Hf4Mo12F89 | 13.415 | 1 | −1065.72689 | 1.405 | 0.4696 |
| VASP | r2scan+rvv10 (charge -1) | 600 | Hf4Mo12F89 | 13.415 | 1 | −1065.76173 | 1.134 | 0.0611 |
| VASP | r2scan+rvv10 (charge -1) | 600 | Hf4Mo12F89 | 13.415 | 1 | −1065.56783 | 1.661 | 0.4299 |
| VASP | r2scan+rvv10 (charge -1) | 600 | Hf4Mo12F89 | 13.415 | 1 | −1065.58949 | 1.299 | 0.0952 |
| VASP | r2scan+rvv10 (charge -1) | 600 | Hf4Mo12F89 | 13.415 | 1 | −1065.40032 | 1.671 | 2.1337 |
| VASP | r2scan+rvv10 (charge -1) | 600 | Hf4Mo12F89 | 13.415 | 1 | −1065.50713 | 1.742 | 0.9630 |
| VASP | r2scan+rvv10 (charge -1) | 600 | Hf4Mo12F89 | 13.415 | 1 | −1065.58299 | 1.360 | 0.2099 |
| VASP | r2scan+rvv10 (charge -1) | 600 | Hf4Mo12F89 | 13.415 | 1 | −1065.60196 | 1.377 | 0.2071 |
| VASP | r2scan+rvv10 (charge -1) | 600 | Hf4Mo12F89 | 13.415 | 1 | −1065.47700 | 1.679 | 1.3283 |
| VASP | r2scan+rvv10 (charge -1) | 600 | Hf4Mo12F89 | 13.415 | 1 | −1065.28776 | 1.788 | 2.5607 |
| VASP | r2scan+rvv10 (charge -1) | 600 | Hf4Mo12F89 | 13.415 | 1 | −1065.57177 | 1.347 | 0.2947 |
| VASP | r2scan+rvv10 (charge -1) | 600 | Hf4Mo12F89 | 13.415 | 1 | −1065.56675 | 1.283 | 0.1873 |
